# Searches of neighbouring compositions: K2Rb2AgHgAs6S18

DFT here is VASP in r²SCAN+rVV10. “The potential” is a learned interatomic potential.

KRb2AgHgAs2S8, as DFT relaxed it:
C2; a 9.834, b 8.318, c 10.027, α 90.0, β 96.4, γ 90.0
K 2b 0.500 0.395 0.500
Rb 4c 0.214 0.210 0.235
Ag 2b 0.500 0.937 0.500
Hg 2a 0.500 0.070 0.000
As 4c 0.723 0.227 0.252
S 4c 0.540 0.363 0.199
S 4c 0.409 0.872 0.264
S 4c 0.720 0.090 0.436
S 4c 0.738 0.061 0.077
K has 6 S at 3.09–3.44 Å; Rb has 8 S at 3.33–3.74 Å; Ag has 4 S at 2.50–2.65 Å; Hg has 2 S at 2.38 Å; As has 4 S at 2.14–2.25 Å.

The relaxation of KRb2AgHgAs2S8 on the coarser k-mesh, printed by the script:
step   energy/eV  volume/Å³  force/(eV/Å)  pressure/GPa  cycles
   1  -208.17189    403.538        0.2315          0.67      12
   2  -208.17007    411.658        0.2316         0.276      16
   3  -208.19204    406.599        0.0687         0.049      16
   4  -208.19437    407.568        0.0199        -0.002      16

VASP's OSZICAR for KRb2AgHgAs2S8, on the final 4×4×3 k-mesh:
       N       E                     dE             d eps       ncg     rms          rms(c)
DAV:   1    -0.208235725817E+03   -0.20824E+03   -0.36685E+00  4056   0.152E+01    0.500E+00
DAV:   2    -0.208191315975E+03    0.44410E-01   -0.44598E-01  5408   0.781E+00    0.382E+00
DAV:   3    -0.208195703088E+03   -0.43871E-02   -0.96108E-02  5448   0.154E+00    0.202E+00
DAV:   4    -0.208197307439E+03   -0.16044E-02   -0.14536E-02  6040   0.624E-01    0.372E+00
DAV:   5    -0.208200782685E+03   -0.34752E-02   -0.11526E-02  5208   0.137E+00    0.184E+00
DAV:   6    -0.208197768321E+03    0.30144E-02   -0.64872E-03  5080   0.122E+00    0.912E-01
DAV:   7    -0.208197745456E+03    0.22865E-04   -0.25217E-03  5832   0.244E-01    0.341E-01
DAV:   8    -0.208197816191E+03   -0.70734E-04   -0.17657E-04  5096   0.120E-01    0.319E-01
DAV:   9    -0.208197720597E+03    0.95594E-04   -0.15303E-04  4800   0.181E-01    0.609E-02
DAV:  10    -0.208197726066E+03   -0.54691E-05   -0.10050E-04  4192   0.408E-02    0.687E-02
DAV:  11    -0.208197725068E+03    0.99806E-06   -0.31645E-06  2208   0.191E-02
   1 F= -.20819773E+03 E0= -.20819773E+03  d E =-.246909E-75

K2RbAgHgAs2S8, as DFT relaxed it:
P1; a 6.366, b 6.407, c 9.966, α 85.4, β 85.5, γ 80.1
K 0.232 0.204 0.780
K 0.326 0.677 0.516
Rb 0.791 0.778 0.249
Ag 0.785 0.216 0.521
Hg 0.652 0.342 0.016
As 0.720 0.730 0.766
As 0.264 0.286 0.268
S 0.850 0.592 0.579
S 0.395 0.691 0.818
S 0.408 0.152 0.453
S 0.313 0.606 0.215
S 0.411 0.104 0.090
S 0.931 0.245 0.281
S 0.907 0.566 0.938
S 0.766 0.061 0.758
K has 6 or 8 S at 3.08–3.74 Å; Rb has 8 S at 3.31–3.71 Å; Ag has 4 S at 2.49–2.65 Å; Hg has 2 S at 2.39 Å; As has 4 S at 2.14–2.25 Å.

The relaxation of K2RbAgHgAs2S8 on the coarser k-mesh, printed by the script:
step   energy/eV  volume/Å³  force/(eV/Å)  pressure/GPa  cycles
   1   -200.4154    395.844        0.2377         0.681      11
   2   -200.4109    403.809        0.2342         0.235      17
   3  -200.43486    397.591        0.0501          0.07      15
   4  -200.43761    398.245        0.0171          0.02      17

VASP's OSZICAR for K2RbAgHgAs2S8, on the final 4×4×3 k-mesh:
       N       E                     dE             d eps       ncg     rms          rms(c)
DAV:   1    -0.200498504426E+03   -0.20050E+03   -0.38060E+00  6232   0.159E+01    0.448E+00
DAV:   2    -0.200435320881E+03    0.63184E-01   -0.46076E-01  8240   0.859E+00    0.222E+00
DAV:   3    -0.200440325538E+03   -0.50047E-02   -0.13505E-01  8608   0.234E+00    0.221E+00
DAV:   4    -0.200441390771E+03   -0.10652E-02   -0.14172E-02  8320   0.689E-01    0.204E+00
DAV:   5    -0.200441383691E+03    0.70799E-05   -0.29312E-03  8008   0.349E-01    0.833E-01
DAV:   6    -0.200440722372E+03    0.66132E-03   -0.15400E-03  8448   0.521E-01    0.197E-01
DAV:   7    -0.200440745200E+03   -0.22828E-04   -0.12782E-03  9152   0.213E-01    0.200E-01
DAV:   8    -0.200440738896E+03    0.63043E-05   -0.92299E-05  7728   0.598E-02    0.509E-02
DAV:   9    -0.200440742261E+03   -0.33655E-05   -0.14862E-05  4952   0.279E-02
   1 F= -.20044074E+03 E0= -.20044074E+03  d E =-.723448-103

KRbAgHgAs3S10, as DFT relaxed it:
P1; a 6.282, b 6.642, c 11.948, α 86.3, β 75.2, γ 66.6
K 0.706 0.745 0.379
Rb 0.058 0.429 0.823
Ag 0.345 0.368 0.454
Hg 0.518 0.828 0.737
As 0.882 0.124 0.577
As 0.562 0.374 0.180
As 0.180 0.815 0.054
S 0.383 0.125 0.207
S 0.876 0.679 0.093
S 0.898 0.777 0.609
S 0.599 0.948 0.056
S 0.140 0.907 0.870
S 0.284 0.641 0.299
S 0.631 0.336 0.720
S 0.812 0.213 0.410
S 0.476 0.484 0.002
S 0.249 0.085 0.570
K has 8 S at 3.27–3.49 Å; Rb has 9 S at 3.31–3.92 Å; Ag has 3 S at 2.44–2.61 Å; Hg has 2 S at 2.37–2.39 Å; As has 3 or 4 S at 2.13–2.35 Å; S–S contacts of 2.06 Å.

The relaxation of KRbAgHgAs3S10 on the coarser k-mesh, printed by the script:
step   energy/eV  volume/Å³  force/(eV/Å)  pressure/GPa  cycles
   1  -219.67884    436.898        0.2344         0.713      11
   2  -219.68055    445.685        0.2395         0.385      14
   3  -219.70229    442.541        0.0496          0.05      29
   4   -219.7029    441.557          0.02         0.079      15
   5  -219.70312    441.825        0.0039         0.084      19

VASP's OSZICAR for KRbAgHgAs3S10, on the final 4×4×2 k-mesh:
       N       E                     dE             d eps       ncg     rms          rms(c)
DAV:   1    -0.219927744091E+03   -0.21993E+03   -0.55928E+00  5832   0.270E+01    0.679E+00
DAV:   2    -0.219706488477E+03    0.22126E+00   -0.96370E-01  5984   0.135E+01    0.588E+00
DAV:   3    -0.219705216963E+03    0.12715E-02   -0.29426E-01  7368   0.415E+00    0.418E+00
DAV:   4    -0.219709304418E+03   -0.40875E-02   -0.10361E-01  6728   0.381E+00    0.298E+00
DAV:   5    -0.219704206118E+03    0.50983E-02   -0.28938E-02  6120   0.244E+00    0.450E-01
DAV:   6    -0.219705288842E+03   -0.10827E-02   -0.13800E-02  7968   0.538E-01    0.228E+00
DAV:   7    -0.219704640607E+03    0.64824E-03   -0.20027E-03  6816   0.451E-01    0.911E-01
DAV:   8    -0.219704708302E+03   -0.67696E-04   -0.23841E-03  7184   0.332E-01    0.131E+00
DAV:   9    -0.219704676303E+03    0.32000E-04   -0.51765E-04  6568   0.140E-01    0.960E-01
DAV:  10    -0.219704607878E+03    0.68424E-04   -0.13229E-04  6080   0.115E-01    0.446E-01
DAV:  11    -0.219704588839E+03    0.19040E-04   -0.12784E-04  5704   0.915E-02    0.307E-01
DAV:  12    -0.219704590719E+03   -0.18806E-05   -0.76304E-05  5840   0.727E-02    0.961E-02
DAV:  13    -0.219704590647E+03    0.72567E-07   -0.12647E-05  3336   0.200E-02
   1 F= -.21970459E+03 E0= -.21970459E+03  d E =-.288741E-11

The lowest states of the two searches for K2Rb2HgAs6S18, in the potential:
group  atoms  Å³/atom  meV/atom
P1        58    26.52       0.0
P1        58    26.52       0.0
P1        29    26.52       0.1
P1        29    26.53       0.4
P1        58    26.55       0.8
P1        58    26.56       0.9
P1        58    27.08       6.3
P1        58    27.10       6.6
P1        58    27.13       7.0
P1        58    27.26       7.0
P1        58    27.21       7.2
P1        58    27.71       8.5

The lowest of them:
P1; a 9.538, b 12.300, c 14.447, α 105.1, β 108.7, γ 91.6
K 0.154 0.370 0.599
K 0.551 0.634 0.760
K 0.114 0.178 0.828
K 0.047 0.632 0.256
Rb 0.757 0.755 0.503
Rb 0.648 0.371 0.103
Rb 0.244 0.751 0.997
Rb 0.618 0.189 0.340
Hg 0.857 0.036 0.900
Hg 0.358 0.028 0.397
As 0.743 0.378 0.739
As 0.332 0.900 0.651
As 0.076 0.448 0.990
As 0.513 0.967 0.975
As 0.685 0.095 0.643
As 0.533 0.139 0.818
As 0.243 0.377 0.238
As 0.829 0.908 0.151
As 0.582 0.457 0.494
As 0.019 0.965 0.476
As 0.185 0.094 0.143
As 0.040 0.139 0.321
S 0.498 0.444 0.878
S 0.623 0.899 0.862
S 0.475 0.607 0.518
S 0.225 0.897 0.776
S 0.851 0.246 0.652
S 0.311 0.525 0.838
S 0.174 0.751 0.525
S 0.533 0.377 0.611
S 0.236 0.051 0.605
S 0.865 0.536 0.735
S 0.405 0.282 0.774
S 0.083 0.746 0.711
S 0.846 0.984 0.703
S 0.438 0.132 0.943
S 0.200 0.654 0.626
S 0.838 0.505 0.582
S 0.114 0.002 0.977
S 0.758 0.227 0.910
S 0.011 0.444 0.384
S 0.122 0.897 0.359
S 0.963 0.596 0.010
S 0.727 0.900 0.277
S 0.349 0.246 0.150
S 0.825 0.527 0.349
S 0.675 0.756 0.025
S 0.030 0.375 0.112
S 0.726 0.057 0.106
S 0.361 0.536 0.231
S 0.916 0.284 0.279
S 0.580 0.751 0.210
S 0.344 0.982 0.200
S 0.951 0.134 0.450
S 0.696 0.659 0.125
S 0.331 0.504 0.077
S 0.618 0.999 0.478
S 0.266 0.224 0.412
K has 7 to 9 S at 3.15–3.75 Å; Rb has 7 to 10 S at 3.25–4.00 Å (uncounted ones from 4.01); Hg has 4 S at 2.45–2.72 Å; As has 3 S at 2.14–2.36 Å; S–S contacts of 2.06–2.11 Å.

The lowest of them:
P1; a 5.880, b 6.415, c 11.208, α 77.0, β 87.4, γ 74.2
K 0.685 0.523 0.275
Rb 0.606 0.826 0.789
Ag 0.307 0.329 0.066
As 0.159 0.330 0.785
As 0.278 0.008 0.346
As 0.986 0.902 0.106
S 0.162 0.602 0.867
S 0.789 0.268 0.028
S 0.011 0.507 0.589
S 0.792 0.264 0.846
S 0.183 0.986 0.550
S 0.232 0.363 0.284
S 0.892 0.246 0.559
S 0.920 0.965 0.301
S 0.351 0.909 0.069
K has 7 S at 3.09–3.55 Å; Rb has 8 S at 3.26–3.87 Å (uncounted ones from 3.96); Ag has 4 S at 2.51–2.78 Å; As has 3 S at 2.16–2.35 Å; S–S contacts of 2.05–2.07 Å.

The lowest states of the two searches for KRbHgAs3S9, in the potential:
group  atoms  Å³/atom  meV/atom
P1        30    26.19       0.0
P1        30    26.79       4.4
P1        30    26.90       4.4
P1        30    26.87       5.3
P1        30    26.71       5.4
P1        30    26.79       5.5
P1        30    25.90       6.1
P1        30    26.71       6.3
P1        30    26.47       6.6
P1        30    25.84       6.9
P1        30    26.09       7.4
P1        30    25.82       8.6

The lowest of them:
P1; a 6.047, b 8.408, c 16.511, α 80.2, β 83.6, γ 72.2
K 0.077 0.037 0.153
K 0.365 0.185 0.578
Rb 0.214 0.772 0.864
Rb 0.402 0.391 0.161
Hg 0.646 0.622 0.620
Hg 0.824 0.687 0.224
As 0.795 0.311 0.371
As 0.768 0.220 0.732
As 0.264 0.669 0.398
As 0.046 0.879 0.624
As 0.066 0.400 0.837
As 0.601 0.973 0.360
S 0.801 0.841 0.542
S 0.256 0.935 0.417
S 0.874 0.380 0.236
S 0.732 0.550 0.799
S 0.966 0.256 0.971
S 0.618 0.290 0.974
S 0.806 0.309 0.599
S 0.446 0.255 0.371
S 0.236 0.696 0.265
S 0.786 0.946 0.733
S 0.767 0.704 0.002
S 0.492 0.919 0.003
S 0.245 0.618 0.673
S 0.663 0.571 0.410
S 0.581 0.984 0.224
S 0.141 0.171 0.768
S 0.561 0.109 0.915
S 0.025 0.723 0.067
K has 6 or 7 S at 3.07–3.70 Å; Rb has 7 S at 3.18–3.58 Å; Hg has 3 or 4 S at 2.43–2.74 Å; As has 3 S at 2.13–2.44 Å; S–S contacts of 2.03–2.08 Å.

The lowest states of the two searches for K2RbAgHgAs6S18, in the potential:
group  atoms  Å³/atom  meV/atom
P1        58    25.99       0.0
P1        58    25.89       0.6
P1        58    25.89       0.6
P1        58    25.98       0.9
P1        58    25.92       1.8
P1        58    25.80       2.5
P1        58    26.82       4.0
P1        58    27.08       4.2
P1        58    26.92       4.3
P1        58    27.09       4.9
P1        58    27.14       5.4
P1        58    25.88       8.7

The lowest of them:
P1; a 10.224, b 12.529, c 12.909, α 67.3, β 84.6, γ 81.4
K 0.234 0.717 0.832
K 0.626 0.035 0.434
K 0.608 0.501 0.974
K 0.628 0.072 0.867
Rb 0.455 0.571 0.433
Rb 0.890 0.245 0.621
Ag 0.583 0.859 0.734
Ag 0.316 0.289 0.732
Hg 0.298 0.959 0.021
Hg 0.717 0.523 0.686
As 0.048 0.559 0.562
As 0.830 0.549 0.232
As 0.134 0.086 0.432
As 0.794 0.698 0.389
As 0.912 0.319 0.932
As 0.953 0.901 0.657
As 0.058 0.771 0.202
As 0.276 0.165 0.159
As 0.261 0.041 0.657
As 0.212 0.320 0.498
As 0.823 0.773 0.942
As 0.917 0.268 0.207
S 0.924 0.021 0.983
S 0.974 0.080 0.322
S 0.088 0.398 0.707
S 0.904 0.585 0.052
S 0.098 0.283 0.373
S 0.705 0.716 0.223
S 0.151 0.512 0.411
S 0.453 0.561 0.746
S 0.615 0.778 0.465
S 0.723 0.737 0.609
S 0.219 0.430 0.925
S 0.111 0.820 0.438
S 0.199 0.678 0.566
S 0.414 0.311 0.411
S 0.401 0.309 0.141
S 0.260 0.449 0.075
S 0.550 0.305 0.637
S 0.750 0.287 0.331
S 0.656 0.450 0.239
S 0.342 0.065 0.801
S 0.185 0.794 0.049
S 0.324 0.049 0.338
S 0.763 0.007 0.659
S 0.610 0.767 0.942
S 0.786 0.237 0.093
S 0.921 0.723 0.796
S 0.746 0.324 0.831
S 0.767 0.512 0.486
S 0.379 0.894 0.628
S 0.428 0.073 0.076
S 0.209 0.823 0.289
S 0.518 0.205 0.551
S 0.400 0.401 0.854
S 0.914 0.945 0.154
S 0.043 0.152 0.934
S 0.068 0.971 0.757
K has 7 to 9 S at 3.08–3.73 Å (uncounted ones from 3.72); Rb has 7 or 9 S at 3.24–3.71 Å; Ag has 4 S at 2.50–2.79 Å; Hg has 3 or 4 S at 2.40–2.75 Å; As has 3 S at 2.17–2.35 Å; S–S contacts of 2.04–2.13 Å.

The lowest states of the two searches for K2RbAgHgAs2S8, in the potential:
group  atoms  Å³/atom  meV/atom
P1        15    26.39       0.0
P1        30    26.00       1.1
P1        15    26.00       1.4
P1        15    26.00       1.4
C2        15    26.03       2.8
P1        30    26.18       4.2
P1        30    26.22       4.2
P1        30    26.46       4.4
P1        30    26.44       4.5
P1        30    26.44       4.5
P1        30    26.40       5.2
P1        15    26.62       5.3

The lowest of them:
P1; a 6.358, b 6.397, c 9.922, α 85.2, β 85.3, γ 80.7
K 0.230 0.195 0.785
K 0.325 0.675 0.517
Rb 0.798 0.779 0.246
Ag 0.784 0.218 0.521
Hg 0.647 0.350 0.016
As 0.720 0.731 0.765
As 0.265 0.285 0.269
S 0.847 0.600 0.577
S 0.397 0.686 0.819
S 0.401 0.152 0.455
S 0.319 0.603 0.214
S 0.414 0.103 0.094
S 0.932 0.247 0.278
S 0.907 0.567 0.935
S 0.763 0.061 0.760
K has 6 or 8 S at 3.08–3.85 Å; Rb has 8 S at 3.29–3.80 Å; Ag has 4 S at 2.51–2.68 Å; Hg has 2 S at 2.38 Å; As has 4 S at 2.14–2.23 Å.

The lowest states of the two searches for KRb2AgHgAs2S8, in the potential:
group  atoms  Å³/atom  meV/atom
C2        15    26.90       0.0
C2        15    26.89       0.0
C2        15    26.63       3.5
C2        15    26.62       3.5
P1        30    26.59       4.5
P1        30    27.23       4.5
P1        30    26.88       4.6
P1        30    26.88       4.6
P1        30    26.89       4.8
P1        15    26.62       5.4
P1        15    26.90       7.7
C2        15    27.47       7.8

The lowest of them:
C2; a 9.771, b 8.339, c 9.973, α 90.0, β 96.7, γ 90.0
K 2b 0.500 0.394 0.500
Rb 4c 0.210 0.207 0.231
Ag 2b 0.500 0.937 0.500
Hg 2a 0.500 0.075 0.000
As 4c 0.724 0.227 0.253
S 4c 0.539 0.360 0.198
S 4c 0.408 0.873 0.261
S 4c 0.723 0.094 0.438
S 4c 0.738 0.060 0.081
K has 6 S at 3.09–3.42 Å; Rb has 8 S at 3.30–3.83 Å; Ag has 4 S at 2.51–2.67 Å; Hg has 2 S at 2.38 Å; As has 4 S at 2.14–2.23 Å.

The lowest states of the two searches for KRbAgHgAs3S10, in the potential:
group  atoms  Å³/atom  meV/atom
P1        17    25.70       0.0
P1        17    25.36       0.9
P1        17    25.54       4.5
P1        17    25.43       6.3
P1        17    26.61       8.7
P1        17    25.27       8.7
P1        17    25.95      11.2
P1        34    25.39      11.2
P1        17    26.48      13.8
P1        17    26.66      14.4
P1        34    26.79      15.3
P1        17    26.90      15.9

The lowest of them:
P1; a 6.249, b 6.600, c 11.904, α 86.2, β 75.1, γ 67.1
K 0.704 0.746 0.379
Rb 0.057 0.428 0.823
Ag 0.346 0.366 0.454
Hg 0.515 0.832 0.739
As 0.881 0.123 0.579
As 0.562 0.374 0.179
As 0.181 0.816 0.054
S 0.385 0.123 0.204
S 0.877 0.681 0.092
S 0.894 0.778 0.610
S 0.606 0.952 0.051
S 0.139 0.906 0.871
S 0.284 0.639 0.298
S 0.631 0.333 0.722
S 0.816 0.211 0.411
S 0.476 0.486 0.002
S 0.246 0.083 0.572
K has 8 S at 3.28–3.48 Å; Rb has 9 S at 3.30–3.91 Å; Ag has 3 S at 2.44–2.62 Å; Hg has 2 S at 2.36–2.37 Å; As has 3 or 4 S at 2.13–2.33 Å; S–S contacts of 2.06 Å.
